# A search for the whole electrode reaction for S1: K3CrB2O6

Its self-consistent runs, the preliminary ones and those for corrections included. Energies and band edges depend on the cutoff and k-points, and different programs and functionals share no zero
| Program | Functional | Cutoff (eV) | Cell | Å³/atom | k-points | Energy (eV) | Pressure (GPa) | Largest force (eV/Å) |
| --- | --- | --- | --- | --- | --- | --- | --- | --- |
| VASP | r2scan+rvv10 (spin) | 500 | K6B6O12 | 14.205 | 6 | −221.92091 |  | 0.1234 |
| VASP | r2scan+rvv10 | 600 | K6B6O12 | 13.740 | 6 | −221.97151 | 0.033 | 0.0063 |
| VASP | r2scan+rvv10 | 600 | K6B6O12 | 13.740 | 14 | −221.97269 | 0.030 | 0.0065 |
| VASP | r2scan+rvv10 (spin) | 500 | K2Cr2O4 | 12.026 | 14 | −90.05021 |  | 0.0015 |
| VASP | r2scan+rvv10 (spin) | 600 | K2Cr2O4 | 11.861 | 10 | −90.08221 | −0.075 | 0.0049 |
| VASP | r2scan+rvv10 | 500 | K2Cr2O4 | 11.861 | 14 | −85.34917 |  | 0.1841 |
| VASP | r2scan+rvv10 (spin) | 500 | K2Cr2O4 | 11.861 | 14 | −90.05726 |  | 0.0080 |
| VASP | r2scan+rvv10 (spin) | 500 | K2Cr2O4 | 11.861 | 14 | −90.05810 |  | 0.0057 |
| VASP | r2scan+rvv10 (spin) | 500 | K4Cr4O8 | 11.861 | 16 | −180.15226 |  | 0.1152 |
| VASP | r2scan+rvv10 (spin) | 500 | K4Cr4O8 | 11.861 | 16 | −180.15258 |  | 0.1160 |
| VASP | r2scan+rvv10 (spin) | 600 | K4Cr4O8 | 11.800 | 8 | −180.22134 | −0.050 | 0.0036 |
| VASP | r2scan+rvv10 (spin) | 500 | Cr4B4 | 8.205 | 18 | −98.64428 |  | 0.0348 |
| VASP | r2scan+rvv10 (spin) | 600 | Cr4B4 | 8.168 | 21 | −98.76624 | 0.008 | 0.0080 |
| VASP | r2scan+rvv10 (spin) | 600 | Cr4B4 | 8.168 | 21 | −98.76628 | 0.004 | 0.0115 |
| VASP | r2scan+rvv10 (spin) | 500 | Cr4B4 | 8.168 | 51 | −98.66916 |  | 0.0447 |
| VASP | r2scan+rvv10 | 500 | Cr4B4 | 8.168 | 51 | −98.66916 |  | 0.0501 |
| VASP | r2scan+rvv10 (spin) | 500 | Cr4B4 | 8.168 | 51 | −98.66916 |  | 0.0474 |
| VASP | r2scan+rvv10 (spin) | 500 | Cr4B4 | 8.168 | 51 | −98.66916 |  | 0.0467 |
| VASP | r2scan+rvv10 (spin) | 500 | Cr4B4 | 8.168 | 51 | −98.66916 |  | 0.0475 |
| VASP | r2scan+rvv10 (spin) | 500 | Cr4B4 | 9.321 | 45 | −97.53303 |  | 0.5866 |
| VASP | r2scan+rvv10 (spin) | 500 | Cr4B4 | 9.321 | 45 | −97.64219 |  | 0.2958 |
| VASP | r2scan+rvv10 (spin) | 500 | Cr4B4 | 9.321 | 45 | −97.60262 |  | 0.3158 |
| VASP | r2scan+rvv10 (spin) | 600 | Cr4B4 | 8.184 | 18 | −98.71949 | −0.311 | 0.0201 |
| VASP | r2scan+rvv10 (spin) | 600 | Cr4B4 | 8.184 | 18 | −98.71951 | −0.301 | 0.0158 |
| VASP | r2scan+rvv10 (spin) | 600 | Cr4B4 | 8.187 | 18 | −98.72059 | −0.251 | 0.0047 |
| VASP | r2scan+rvv10 (spin) | 600 | Cr4B4 | 8.186 | 18 | −98.72075 | −0.317 | 0.0088 |
| VASP | r2scan+rvv10 | 600 | Cr4B4 | 8.168 | 72 | −98.73951 | 0.139 | 0.0210 |
| VASP | r2scan+rvv10 (spin) | 500 | Li8B7 | 10.120 | 10 | −87.21470 |  | 0.0824 |
| VASP | r2scan+rvv10 | 600 | Li8B7 | 10.092 | 14 | −87.23189 | 0.002 | 0.0067 |
| VASP | r2scan+rvv10 | 600 | Li8B7 | 10.092 | 42 | −87.24188 | −0.116 | 0.0066 |
| VASP | r2scan+rvv10 (spin) | 500 | Li2O1 | 7.961 | 16 | −19.90133 |  | 0.0000 |
| VASP | r2scan+rvv10 | 600 | Li2O1 | 7.968 | 10 | −19.90801 | 0.002 | 0.0000 |
| VASP | r2scan+rvv10 | 600 | Li2O1 | 7.968 | 35 | −19.90823 | 0.003 | 0.0000 |
| VASP | r2scan+rvv10 (spin) | 500 | Cr2B2 | 8.204 | 36 | −49.29726 |  | 0.1089 |
| VASP | r2scan+rvv10 | 600 | Cr2B2 | 8.186 | 50 | −49.30819 | 0.008 | 0.0058 |
| VASP | r2scan+rvv10 (spin) | 500 | Cr2B2 | 8.186 | 132 | −49.29310 |  | 0.0433 |
| VASP | r2scan+rvv10 | 500 | Cr2B2 | 8.186 | 132 | −49.29310 |  | 0.0462 |
| VASP | r2scan+rvv10 (spin) | 500 | Cr2B2 | 8.186 | 132 | −49.29309 |  | 0.0434 |
| VASP | r2scan+rvv10 (spin) | 500 | Cr4B4 | 8.186 | 190 | −98.59917 |  | 0.0511 |
| VASP | r2scan+rvv10 | 500 | Cr2B2 | 8.186 | 136 | −49.29215 |  | 0.0482 |
| VASP | r2scan+rvv10 (spin) | 500 | Cr4B4 | 8.186 | 84 | −98.58664 |  | 0.0439 |
| VASP | r2scan+rvv10 (spin) | 500 | Cr4B4 | 8.186 | 84 | −98.58664 |  | 0.0429 |
| VASP | r2scan+rvv10 (spin) | 500 | Cr2B2 | 9.341 | 132 | −48.77225 |  | 0.6066 |
| VASP | r2scan+rvv10 (spin) | 500 | Cr2B2 | 9.341 | 132 | −48.78289 |  | 0.3361 |
| VASP | r2scan+rvv10 (spin) | 500 | Cr4B4 | 9.341 | 190 | −97.83761 |  | 0.5541 |
| VASP | r2scan+rvv10 (spin) | 500 | Cr2B2 | 9.341 | 136 | −48.77122 |  | 0.6224 |
| VASP | r2scan+rvv10 (spin) | 600 | Cr4B4 | 8.221 | 52 | −98.66964 | 0.023 | 0.0109 |
| VASP | r2scan+rvv10 (spin) | 600 | Cr4B4 | 8.221 | 52 | −98.66963 | 0.026 | 0.0112 |
| VASP | r2scan+rvv10 (spin) | 600 | Cr2B2 | 8.195 | 42 | −49.32372 | −0.084 | 0.0169 |
| VASP | r2scan+rvv10 (spin) | 600 | Cr2B2 | 8.200 | 42 | −49.32361 | −0.347 | 0.0369 |
| VASP | r2scan+rvv10 (spin) | 600 | Cr4B4 | 8.186 | 352 | −98.67239 | 1.241 | 0.0630 |
| VASP | r2scan+rvv10 (spin) | 600 | Cr4B4 | 8.221 | 352 | −98.67376 | 0.050 | 0.0534 |
| VASP | r2scan+rvv10 (spin) | 600 | Cr2B2 | 8.195 | 528 | −49.33201 | −0.590 | 0.0305 |
| VASP | r2scan+rvv10 (spin) | 600 | Cr2B2 | 8.195 | 528 | −49.33201 | −0.518 | 0.0307 |
| VASP | r2scan+rvv10 (spin) | 500 | Li6B5 | 9.898 | 10 | −63.35334 |  | 0.0506 |
| VASP | r2scan+rvv10 | 600 | Li6B5 | 9.881 | 14 | −63.43737 | 0.001 | 0.0185 |
| VASP | r2scan+rvv10 | 600 | Li6B5 | 9.881 | 42 | −63.39123 | −0.014 | 0.0178 |
| VASP | r2scan+rvv10 (spin) | 500 | Li16O8 | 7.962 | 12 | −159.20865 |  | 0.0279 |
| VASP | r2scan+rvv10 | 600 | Li16O8 | 7.965 | 8 | −159.26018 | −0.021 | 0.0316 |
| VASP | r2scan+rvv10 | 600 | Li16O8 | 7.965 | 27 | −159.26097 | −0.023 | 0.0314 |
| VASP | r2scan+rvv10 (spin) | 500 | K1 | 78.046 | 8 | −8.09404 |  | 0.0000 |
| VASP | r2scan+rvv10 (spin) | 600 | K1 | 75.119 | 16 | −8.14689 | 0.005 | 0.0000 |
| VASP | r2scan+rvv10 (spin) | 600 | K1 | 75.104 | 16 | −8.14689 | 0.002 | 0.0000 |
| VASP | r2scan+rvv10 | 600 | K1 | 75.119 | 56 | −8.15328 | −0.009 | 0.0000 |
